# Phonons of TbH2Cl in DFT: Tb2H5Cl

Calculated with VASP (r²SCAN+rVV10) and phonopy.

## The displacements

| Run | Atom | Displacement (Å) | Energy above the undisplaced cell (meV) | Restoring force over displacement (eV/Å²) | Electronic steps |
| --- | --- | --- | --- | --- | --- |
| 1 | H 1 | −0.0100 0.0173 0.0000 | 0.56 | 2.836 | 12 |
| 2 | H 1 | −0.0066 −0.0076 −0.0173 | 0.99 | 4.612 | 12 |
| 3 | H 19 | −0.0100 0.0173 0.0000 | 1.26 | 6.345 | 12 |
| 4 | H 19 | −0.0066 −0.0076 −0.0173 | 0.65 | 2.996 | 12 |
| 5 | Cl 37 | −0.0100 0.0173 0.0000 | 0.82 | 4.102 | 12 |
| 6 | Cl 37 | −0.0066 −0.0076 −0.0173 | 1.41 | 6.433 | 12 |
| 7 | Tb 55 | −0.0100 0.0173 0.0000 | 2.60 | 13.078 | 12 |
| 8 | Tb 55 | −0.0066 −0.0076 −0.0173 | 2.27 | 11.362 | 13 |
| 9 | H 1 | 0.0100 −0.0173 0.0000 | 0.57 | 2.839 | 12 |
| 10 | H 1 | 0.0066 0.0076 0.0173 | 0.84 | 4.561 | 12 |
| 11 | H 19 | 0.0100 −0.0173 0.0000 | 1.26 | 6.347 | 12 |
| 12 | H 19 | 0.0066 0.0076 0.0173 | 0.54 | 2.985 | 12 |
| 13 | Cl 37 | 0.0100 −0.0173 0.0000 | 0.82 | 4.098 | 12 |
| 14 | Cl 37 | 0.0066 0.0076 0.0173 | 1.11 | 6.172 | 12 |
| 15 | Tb 55 | 0.0100 −0.0173 0.0000 | 2.60 | 13.073 | 12 |
| 16 | Tb 55 | 0.0066 0.0076 0.0173 | 2.29 | 11.497 | 12 |

## The run that the report quotes

```
DAV:   6    -0.888055621466E+03    0.30523E-02   -0.18284E-02  4384   0.267E-01    0.246E-01
DAV:   7    -0.888055686381E+03   -0.64915E-04   -0.41331E-03  4096   0.131E-01    0.230E-01
DAV:   8    -0.888055587719E+03    0.98663E-04   -0.30727E-04  4496   0.333E-02    0.125E-01
DAV:   9    -0.888055583652E+03    0.40665E-05   -0.42503E-04  4752   0.415E-02    0.396E-02
DAV:  10    -0.888055590432E+03   -0.67795E-05   -0.12035E-04  4096   0.217E-02    0.462E-02
DAV:  11    -0.888055575458E+03    0.14973E-04   -0.12616E-05  3976   0.601E-03    0.155E-02
DAV:  12    -0.888055573966E+03    0.14925E-05   -0.17379E-06  2328   0.269E-03
   1 F= -.88805557E+03 E0= -.88805557E+03  d E =-.250259E-23
```

```
  FREE ENERGIE OF THE ION-ELECTRON SYSTEM (eV)
  ---------------------------------------------------
  free  energy   TOTEN  =      -888.05557397 eV

  energy  without entropy=     -888.05557397  energy(sigma->0) =     -888.05557397
 POSITION                                       TOTAL-FORCE (eV/Angst)
 -----------------------------------------------------------------------------------
      0.00000      2.13988     -4.27507        -0.006435      0.010820      0.004475
     -1.85319      5.34971     -4.27507         0.000295     -0.002359      0.001310
     -3.70639      8.55953     -4.27507         0.002100     -0.001777      0.007916
      1.85319      5.34971     -4.27507        -0.001080      0.001000      0.003686
      0.00000      8.55953     -4.27507         0.000759     -0.001931      0.004788
     -1.85319     11.76936     -4.27507        -0.000482      0.001005      0.005006
     -1.85319     -1.06994     -4.27507        -0.003030     -0.001272      0.007462
     -3.70639      2.13988     -4.27507         0.002976      0.002314      0.002179
     -5.55958      5.34971     -4.27507         0.000518     -0.000040      0.004440
      0.00000      6.41965     -5.46854        -0.001233     -0.004876     -0.006014
     -1.85319      9.62948     -5.46854         0.005183     -0.001803     -0.003239
     -3.70639     12.83930     -5.46854        -0.006807      0.011518     -0.004672
      1.85319      9.62948     -5.46854        -0.001485      0.001758     -0.004545
     -0.00000     12.83930     -5.46854         0.002244     -0.000315     -0.004105
     -1.85319     16.04913     -5.46854        -0.001442     -0.001994     -0.005521
     -1.85319      3.20983     -5.46854         0.003119      0.006264     -0.008429
     -3.70639      6.41965     -5.46854         0.002683     -0.003870     -0.004716
     -5.55958      9.62948     -5.46854        -0.006394     -0.001120      0.000144
     -0.00000      4.27977     -6.26808        -0.007642      0.046368      0.005273
     -1.85319      7.48959     -6.26808         0.003649     -0.006275      0.003196
     -3.70639     10.69942     -6.26808        -0.032379      0.027418      0.001683
      1.85319      7.48959     -6.26808        -0.002684     -0.002570      0.003903
      0.00000     10.69942     -6.26808         0.003689      0.000941      0.002546
     -1.85319     13.90924     -6.26808        -0.000504      0.000923      0.003234
     -1.85319      1.06994     -6.26808        -0.007313      0.013350      0.003359
     -3.70639      4.27977     -6.26808         0.005324     -0.002471      0.003526
     -5.55958      7.48959     -6.26808        -0.000526     -0.005826      0.002897
      0.00000      4.27977     -3.47554        -0.001423      0.000388     -0.005397
     -1.85319      7.48959     -3.47554         0.000922     -0.001298     -0.003103
     -3.70639     10.69942     -3.47554         0.000322      0.001196     -0.001260
      1.85319      7.48959     -3.47554        -0.000966     -0.000198     -0.002490
     -0.00000     10.69942     -3.47554         0.000928      0.000354     -0.003845
     -1.85319     13.90924     -3.47554         0.000024     -0.000039     -0.003392
     -1.85319      1.06994     -3.47554        -0.001452      0.002188     -0.003147
     -3.70639      4.27977     -3.47554         0.001126     -0.000718     -0.003740
     -5.55958      7.48959     -3.47554        -0.000017     -0.001061     -0.002789
     -0.00000      2.13988     -1.48783        -0.002149      0.002891      0.006628
     -1.85319      5.34971     -1.48783         0.000371     -0.001735      0.005044
     -3.70639      8.55953     -1.48783         0.000355     -0.001273      0.007107
      1.85319      5.34971     -1.48783        -0.000890     -0.000013      0.005966
      0.00000      8.55953     -1.48783         0.000734     -0.000536      0.006251
     -1.85319     11.76936     -1.48783         0.000642      0.000481      0.005381
      3.70639      8.55953     -1.48783        -0.000918     -0.000220      0.007883
      1.85319     11.76936     -1.48783         0.001241      0.000895      0.005406
     -0.00000     14.97918     -1.48783         0.000569     -0.000228      0.005592
      0.00000      6.41965     -8.25578        -0.000720     -0.003500     -0.006051
     -1.85319      9.62948     -8.25578         0.004220     -0.000396     -0.006292
     -3.70639     12.83930     -8.25578        -0.006804      0.011946     -0.006320
     -3.70639      0.00000     -8.25578        -0.001286      0.002040     -0.006503
     -5.55958      3.20983     -8.25578         0.002684     -0.000100     -0.008162
     -7.41278      6.41965     -8.25578        -0.002301     -0.002352     -0.004243
     -1.85319      3.20983     -8.25578        -0.015271      0.016426     -0.024740
     -3.70639      6.41965     -8.25578         0.002890     -0.005165     -0.005394
     -5.55958      9.62948     -8.25578        -0.007244      0.020240      0.011166
     -0.01000      2.15720     -6.48904         0.130068     -0.226869     -0.000467
     -1.85319      5.34971     -6.48904        -0.020921      0.044351      0.001299
     -3.70639      8.55953     -6.48904        -0.027037      0.039728     -0.002616
      1.85319      5.34971     -6.48904         0.019501      0.012475     -0.002150
      0.00000      8.55953     -6.48904        -0.003958      0.006267     -0.001087
     -1.85319     11.76936     -6.48904        -0.021056     -0.011468     -0.000143
     -1.85319     -1.06994     -6.48904         0.026637      0.016649     -0.003730
     -3.70639      2.13988     -6.48904        -0.027398     -0.014985      0.002198
     -5.55958      5.34971     -6.48904        -0.003321      0.006411     -0.000687
      0.00000      6.41965     -3.25457         0.001725      0.002942      0.003121
     -1.85319      9.62948     -3.25457        -0.005265      0.001218     -0.002173
     -3.70639     12.83930     -3.25457         0.003065     -0.004107      0.001381
      1.85319      9.62948     -3.25457         0.001585     -0.002927     -0.000199
      0.00000     12.83930     -3.25457        -0.003823      0.001316      0.001857
     -1.85319     16.04913     -3.25457         0.001527      0.001067      0.000592
     -1.85319      3.20983     -3.25457        -0.000364     -0.001572      0.017445
     -3.70639      6.41965     -3.25457        -0.003181      0.004504      0.001472
     -5.55958      9.62948     -3.25457         0.003528     -0.000394     -0.015451
 -----------------------------------------------------------------------------------
    total drift:                                0.000205     -0.000087      0.000324
```

## Frequencies at the wave vectors that the supercell holds, in THz

(0.000, 0.333, −0.333): 2.12 2.67 2.77 3.25 4.34 4.56 5.02 5.18 5.58 6.03 7.04 7.47 18.58 21.08 21.38 26.69 27.42 29.14 34.18 36.04 38.65 39.06 41.07 41.35

(0.333, 0.000, 0.000): 2.16 2.68 2.76 3.25 4.35 4.53 5.03 5.16 5.68 5.97 7.08 7.42 18.56 21.05 21.42 26.70 27.39 29.17 34.16 36.04 38.64 39.05 41.01 41.43

(−0.333, 0.333, −0.333): 3.05 3.09 3.35 4.48 4.48 4.53 4.97 5.19 5.79 5.90 6.90 6.91 12.80 20.18 25.46 25.47 25.74 30.44 35.06 35.06 39.02 39.02 40.71 40.71

Further known sources of error: the phonons' missing dipole–dipole term.
